# Searches of neighbouring compositions: K6CaPbSe4O12F2

DFT here is VASP in r²SCAN+rVV10. “The potential” is a learned interatomic potential.

KPbSeO3F, as DFT relaxed it:
P-1; a 4.596, b 5.507, c 18.272, α 89.6, β 88.7, γ 88.9
K 2i 0.515 0.754 0.772
K 2i 0.985 0.247 0.728
Pb 2i 0.999 0.250 0.410
Pb 2i 0.500 0.750 0.090
Se 2i 0.478 0.741 0.430
Se 2i 0.022 0.259 0.069
O 2i 0.419 0.981 0.373
O 2i 0.349 0.725 0.932
O 2i 0.910 0.495 0.878
O 2i 0.410 0.494 0.378
O 2i 0.849 0.725 0.432
O 2i 0.081 0.018 0.126
F 2i 0.025 0.742 0.712
F 2i 0.525 0.741 0.212
K has 9 O/F at 2.53–3.07 Å; Pb has 4 O/F at 2.23–2.72 Å; Se has 3 O at 1.70–1.71 Å.

The relaxation of KPbSeO3F on the coarser k-mesh, printed by the script:
step   energy/eV  volume/Å³  force/(eV/Å)  pressure/GPa  cycles
   1  -439.26644    466.067        0.5959         1.469       9
   2  -439.25264    456.804        0.6074         2.305      11
   3  -439.34175    463.722        0.0585           0.1      12
   4   -439.3425    462.639        0.0451         0.037      11
   5  -439.34493    462.197        0.0235          0.03      11

VASP's OSZICAR for KPbSeO3F, on the final 5×4×2 k-mesh:
       N       E                     dE             d eps       ncg     rms          rms(c)
DAV:   1    -0.439344725688E+03   -0.43934E+03   -0.41450E+00  8749   0.155E+01    0.165E+00
DAV:   2    -0.439353328963E+03   -0.86033E-02   -0.42911E-01 11456   0.428E+00    0.142E+00
DAV:   3    -0.439350982110E+03    0.23469E-02   -0.27360E-02 10918   0.915E-01    0.108E+00
DAV:   4    -0.439347322582E+03    0.36595E-02   -0.15752E-02 11312   0.889E-01    0.275E-01
DAV:   5    -0.439346358647E+03    0.96394E-03   -0.38918E-03 10998   0.467E-01    0.240E-01
DAV:   6    -0.439346397541E+03   -0.38895E-04   -0.21654E-03 11232   0.227E-01    0.137E-01
DAV:   7    -0.439346323391E+03    0.74151E-04   -0.36191E-04 10798   0.180E-01    0.328E-02
DAV:   8    -0.439346306433E+03    0.16958E-04   -0.78442E-05  8160   0.734E-02    0.119E-02
DAV:   9    -0.439346305284E+03    0.11488E-05   -0.19890E-05  6055   0.279E-02
   1 F= -.43934631E+03 E0= -.43934631E+03  d E =-.335624E-25

K2Pb2Se3O9, as DFT relaxed it:
P-1; a 5.600, b 10.061, c 10.122, α 70.8, β 89.2, γ 89.1
K 2i 0.255 0.613 0.935
K 2i 0.745 0.107 0.916
Pb 2i 0.277 0.010 0.680
Pb 2i 0.300 0.455 0.342
Se 2i 0.810 0.248 0.495
Se 2i 0.232 0.179 0.221
Se 2i 0.229 0.323 0.743
O 2i 0.454 0.391 0.815
O 2i 0.762 0.645 0.861
O 2i 0.980 0.375 0.811
O 2i 0.000 0.126 0.143
O 2i 0.690 0.404 0.501
O 2i 0.663 0.235 0.355
O 2i 0.690 0.125 0.636
O 2i 0.246 0.147 0.836
O 2i 0.523 0.879 0.853
K has 9 or 10 O at 2.73–3.13 Å; Pb has 5 O at 2.28–2.67 Å; Se has 3 O at 1.69–1.73 Å.

The relaxation of K2Pb2Se3O9 on the coarser k-mesh, printed by the script:
step   energy/eV  volume/Å³  force/(eV/Å)  pressure/GPa  cycles
   1  -486.80887     535.72        0.6194         1.697      10
   2  -486.79988    546.498        0.6174         0.931      14
   3   -486.8767    538.653        0.0312         0.041      11

VASP's OSZICAR for K2Pb2Se3O9, on the final 4×3×3 k-mesh:
       N       E                     dE             d eps       ncg     rms          rms(c)
DAV:   1    -0.486863485441E+03   -0.48686E+03   -0.45290E+00  8588   0.163E+01    0.161E+00
DAV:   2    -0.486881932811E+03   -0.18447E-01   -0.46544E-01 10724   0.390E+00    0.152E+00
DAV:   3    -0.486879892586E+03    0.20402E-02   -0.28082E-02 10500   0.932E-01    0.107E+00
DAV:   4    -0.486877304918E+03    0.25877E-02   -0.13889E-02 10252   0.651E-01    0.202E-01
DAV:   5    -0.486877120299E+03    0.18462E-03   -0.29337E-03 10972   0.388E-01    0.211E-01
DAV:   6    -0.486877231939E+03   -0.11164E-03   -0.15532E-03 10660   0.178E-01    0.114E-01
DAV:   7    -0.486877150488E+03    0.81451E-04   -0.19442E-04  9180   0.128E-01    0.487E-02
DAV:   8    -0.486877149526E+03    0.96197E-06   -0.10517E-04  8396   0.522E-02    0.139E-02
DAV:   9    -0.486877148307E+03    0.12186E-05   -0.58184E-06  4740   0.208E-02
   1 F= -.48687715E+03 E0= -.48687715E+03  d E =-.428354E-60

K4CaPbSe4O12, as DFT relaxed it:
P1; a 7.405, b 9.887, c 10.684, α 84.3, β 74.5, γ 76.3
K 0.290 0.575 0.124
K 0.433 0.879 0.175
K 0.586 0.085 0.842
K 0.706 0.422 0.894
K 0.832 0.630 0.577
K 0.992 0.912 0.644
K 0.036 0.101 0.346
K 0.222 0.385 0.413
Ca 0.015 0.993 0.997
Ca 0.513 0.014 0.501
Pb 0.226 0.525 0.751
Pb 0.763 0.467 0.246
Se 0.447 0.789 0.821
Se 0.857 0.710 0.968
Se 0.171 0.280 0.023
Se 0.579 0.186 0.163
Se 0.870 0.809 0.274
Se 0.413 0.686 0.472
Se 0.677 0.312 0.594
Se 0.132 0.206 0.723
O 0.769 0.885 0.981
O 0.445 0.618 0.325
O 0.667 0.641 0.052
O 0.502 0.624 0.764
O 0.541 0.884 0.690
O 0.205 0.836 0.836
O 0.533 0.359 0.189
O 0.816 0.138 0.162
O 0.465 0.119 0.307
O 0.249 0.102 0.025
O 0.371 0.337 0.938
O 0.450 0.383 0.578
O 0.353 0.860 0.440
O 0.872 0.682 0.811
O 0.195 0.653 0.557
O 0.940 0.635 0.309
O 0.078 0.847 0.178
O 0.834 0.882 0.418
O 0.027 0.375 0.693
O 0.182 0.132 0.578
O 0.940 0.144 0.818
O 0.700 0.141 0.569
O 0.818 0.369 0.455
O 0.142 0.323 0.178
K has 6 to 10 O at 2.62–3.37 Å; Ca has 6 O at 2.30–2.41 Å; Pb has 5 or 6 O at 2.36–2.77 Å; Se has 3 O at 1.69–1.72 Å.

The relaxation of K4CaPbSe4O12 on the coarser k-mesh, printed by the script:
step   energy/eV  volume/Å³  force/(eV/Å)  pressure/GPa  cycles
   1    -523.459    733.107         0.702         1.249       9
   2   -523.4319    718.537        0.6857             2      11
   3  -523.53611    732.358        0.1332        -0.028      12
   4  -523.52449    730.835        0.2092        -0.186      13
   5  -523.54215    731.236        0.0477         0.053      11
   6   -523.5408    731.681        0.0684        -0.004      11
   7  -523.54356    731.782        0.0169        -0.058      11

VASP's OSZICAR for K4CaPbSe4O12, on the final 4×3×3 k-mesh:
       N       E                     dE             d eps       ncg     rms          rms(c)
DAV:   1    -0.523557031753E+03   -0.52356E+03   -0.63422E+00 11032   0.153E+01    0.216E+00
DAV:   2    -0.523550884049E+03    0.61477E-02   -0.62486E-01 13776   0.366E+00    0.189E+00
DAV:   3    -0.523547823836E+03    0.30602E-02   -0.50880E-02 14248   0.107E+00    0.147E+00
DAV:   4    -0.523545410268E+03    0.24136E-02   -0.11176E-02 14088   0.584E-01    0.400E-01
DAV:   5    -0.523545200103E+03    0.21016E-03   -0.51974E-03 14344   0.308E-01    0.250E-01
DAV:   6    -0.523545308728E+03   -0.10862E-03   -0.12451E-03 13464   0.166E-01    0.989E-02
DAV:   7    -0.523545285653E+03    0.23075E-04   -0.20987E-04 12568   0.107E-01    0.503E-02
DAV:   8    -0.523545289137E+03   -0.34841E-05   -0.42094E-05  8056   0.468E-02
   1 F= -.52354529E+03 E0= -.52354529E+03  d E =-.460660E-14

K4PbSe3O9, as DFT relaxed it:
P1; a 6.002, b 7.261, c 13.948, α 77.9, β 88.6, γ 89.1
K 0.144 0.816 0.354
K 0.666 0.004 0.478
K 0.645 0.726 0.219
K 0.186 0.812 0.845
K 0.664 0.403 0.958
K 0.678 0.167 0.754
K 0.200 0.648 0.600
K 0.691 0.716 0.710
Pb 0.164 0.328 0.321
Pb 0.140 0.126 0.071
Se 0.175 0.618 0.089
Se 0.693 0.483 0.477
Se 0.674 0.206 0.228
Se 0.180 0.121 0.595
Se 0.689 0.896 0.978
Se 0.183 0.332 0.822
O 0.892 0.115 0.306
O 0.734 0.107 0.131
O 0.023 0.425 0.146
O 0.437 0.533 0.101
O 0.463 0.067 0.286
O 0.853 0.510 0.372
O 0.151 0.756 0.174
O 0.796 0.651 0.531
O 0.443 0.574 0.437
O 0.963 0.449 0.763
O 0.400 0.467 0.769
O 0.181 0.071 0.480
O 0.400 0.989 0.646
O 0.162 0.395 0.934
O 0.704 0.784 0.883
O 0.962 0.993 0.650
O 0.909 0.050 0.946
O 0.462 0.038 0.947
K has 6 to 9 O at 2.52–3.39 Å; Pb has 5 or 6 O at 2.31–2.76 Å; Se has 3 O at 1.68–1.75 Å.

The relaxation of K4PbSe3O9 on the coarser k-mesh, printed by the script:
step   energy/eV  volume/Å³  force/(eV/Å)  pressure/GPa  cycles
   1  -416.09191    598.354        0.7316         1.227      12
   2  -416.07863    586.458        0.7514         1.858      13
   3  -416.15924     596.11        0.1149        -0.052      12
   4  -416.14856    594.153        0.1846        -0.126      12
   5  -416.16474    594.861        0.0537         0.027      11
   6   -416.1637    594.432        0.0759        -0.046      11
   7  -416.16752    594.546        0.0515        -0.043      11
   8  -416.16763    594.068        0.1003        -0.052      10
   9  -416.16977    594.104         0.037        -0.034      11

VASP's OSZICAR for K4PbSe3O9, on the final 4×3×2 k-mesh:
       N       E                     dE             d eps       ncg     rms          rms(c)
DAV:   1    -0.416219290083E+03   -0.41622E+03   -0.46357E+00  6456   0.144E+01    0.207E+00
DAV:   2    -0.416203082277E+03    0.16208E-01   -0.57766E-01  8024   0.409E+00    0.155E+00
DAV:   3    -0.416198630234E+03    0.44520E-02   -0.49879E-02  8264   0.121E+00    0.110E+00
DAV:   4    -0.416194745446E+03    0.38848E-02   -0.93841E-03  8312   0.827E-01    0.317E-01
DAV:   5    -0.416193861601E+03    0.88384E-03   -0.83190E-03  8016   0.467E-01    0.256E-01
DAV:   6    -0.416193942349E+03   -0.80748E-04   -0.25595E-03  7656   0.267E-01    0.140E-01
DAV:   7    -0.416193772111E+03    0.17024E-03   -0.34885E-04  7528   0.139E-01    0.672E-02
DAV:   8    -0.416193736856E+03    0.35255E-04   -0.18569E-04  7184   0.683E-02    0.224E-02
DAV:   9    -0.416193724902E+03    0.11954E-04   -0.32614E-05  4616   0.531E-02    0.152E-02
DAV:  10    -0.416193725494E+03   -0.59249E-06   -0.65415E-05  5552   0.391E-02
   1 F= -.41619373E+03 E0= -.41619373E+03  d E =-.216258E-40

KF, as DFT relaxed it:
Fm-3m; a 5.276, b 5.276, c 5.276, α 90.0, β 90.0, γ 90.0
K 4a 0.000 0.000 0.000
F 4b 0.500 0.000 0.000
K has 6 F at 2.64 Å.

The relaxation of KF on the coarser k-mesh, printed by the script:
step  energy/eV  volume/Å³  force/(eV/Å)  pressure/GPa  cycles
   1  -16.89971     37.604             0        -0.816       6
   2  -16.90194     36.857             0        -0.117      10
   3  -16.90198     36.724             0         0.025      11

VASP's OSZICAR for KF, on the final 8×8×8 k-mesh:
       N       E                     dE             d eps       ncg     rms          rms(c)
DAV:   1    -0.169021127603E+02   -0.16902E+02   -0.27722E-01  1888   0.302E+00    0.615E-01
DAV:   2    -0.169016197371E+02    0.49302E-03   -0.69546E-03  2832   0.571E-01    0.346E-01
DAV:   3    -0.169018381858E+02   -0.21845E-03   -0.18264E-04  2000   0.720E-02    0.129E-01
DAV:   4    -0.169019300031E+02   -0.91817E-04   -0.39294E-05  2688   0.338E-02    0.686E-02
DAV:   5    -0.169019486801E+02   -0.18677E-04   -0.14893E-05  2144   0.218E-02    0.126E-02
DAV:   6    -0.169019486146E+02    0.65424E-07   -0.16052E-06  2656   0.810E-03
   1 F= -.16901949E+02 E0= -.16901949E+02  d E =-.115998E-15

The lowest states of the two searches for K4PbSe3O9, in the potential:
group  atoms  Å³/atom  meV/atom
P1        34    17.60       0.0
P1        34    17.65       0.8
P1        34    17.70       1.1
P1        34    17.77       2.4
P1        34    17.78       3.4
P1        34    17.78       4.0
P1        34    18.05       4.3
P1        34    18.61      11.9
P1        34    17.96      14.1
P1        34    17.85      14.2
P1        34    18.86      14.3
P1        34    17.92      14.6

The lowest of them:
P1; a 6.008, b 7.299, c 13.946, α 78.2, β 88.5, γ 88.8
K 0.145 0.825 0.352
K 0.663 0.997 0.478
K 0.641 0.734 0.217
K 0.185 0.811 0.846
K 0.662 0.405 0.956
K 0.677 0.167 0.753
K 0.197 0.641 0.600
K 0.689 0.712 0.712
Pb 0.155 0.333 0.322
Pb 0.136 0.125 0.068
Se 0.177 0.614 0.091
Se 0.690 0.487 0.472
Se 0.675 0.210 0.228
Se 0.177 0.111 0.596
Se 0.690 0.898 0.977
Se 0.180 0.332 0.823
O 0.888 0.124 0.307
O 0.741 0.113 0.131
O 0.046 0.414 0.150
O 0.443 0.547 0.096
O 0.466 0.072 0.284
O 0.855 0.523 0.369
O 0.149 0.747 0.177
O 0.792 0.641 0.534
O 0.446 0.585 0.433
O 0.961 0.445 0.765
O 0.395 0.466 0.772
O 0.179 0.064 0.482
O 0.399 0.986 0.647
O 0.157 0.389 0.936
O 0.709 0.784 0.884
O 0.963 0.985 0.652
O 0.910 0.049 0.945
O 0.466 0.039 0.945
K has 6 to 9 O at 2.53–3.41 Å; Pb has 4 or 5 O at 2.28–2.73 Å; Se has 3 O at 1.66–1.74 Å.

The lowest states of the two searches for K6PbSe4O12, in the potential:
group  atoms  Å³/atom  meV/atom
P1        23    18.44       0.0
P1        46    18.36       0.0
P1        46    18.52       1.6
P1        23    18.49       2.8
P1        46    18.31       3.0
P1        46    19.03       3.4
P1        23    18.98      14.6
P-1       46    18.26      14.7
R-3       23    18.25      14.8
P1        46    17.84      14.9
P-1       46    18.46      15.6
P1        46    17.89      15.8

The lowest of them:
P1; a 5.982, b 8.941, c 9.136, α 70.7, β 71.9, γ 70.7
K 0.550 0.625 0.916
K 0.986 0.486 0.181
K 0.783 0.359 0.667
K 0.468 0.053 0.620
K 0.617 0.206 0.207
K 0.115 0.764 0.653
Pb 0.306 0.892 0.168
Se 0.738 0.769 0.409
Se 0.211 0.295 0.895
Se 0.352 0.479 0.423
Se 0.870 0.965 0.940
O 0.803 0.035 0.761
O 0.172 0.879 0.896
O 0.688 0.705 0.608
O 0.200 0.342 0.448
O 0.637 0.363 0.421
O 0.306 0.465 0.848
O 0.743 0.802 0.028
O 0.888 0.914 0.369
O 0.283 0.193 0.075
O 0.455 0.889 0.383
O 0.365 0.582 0.227
O 0.907 0.359 0.945
K has 6 or 7 O at 2.60–3.20 Å; Pb has 5 O at 2.38–2.59 Å; Se has 3 O at 1.67–1.72 Å.

The lowest states of the two searches for K2Pb2Se3O9, in the potential:
group  atoms  Å³/atom  meV/atom
P-1       32    16.74       0.0
P-1       32    16.74       0.0
P-1       32    16.72       2.0
P-1       32    16.73       2.0
P21       32    16.67       2.9
P-1       32    16.61       4.0
P-1       32    16.61       4.0
Cc        32    16.89       4.1
Cc        32    16.90       4.1
C2        32    16.69       5.2
P1        32    16.72       6.0
P1        32    16.63       6.1

The lowest of them:
P-1; a 5.580, b 10.026, c 10.127, α 71.1, β 89.2, γ 89.0
K 2i 0.255 0.612 0.935
K 2i 0.745 0.108 0.916
Pb 2i 0.277 0.009 0.682
Pb 2i 0.302 0.456 0.343
Se 2i 0.809 0.248 0.497
Se 2i 0.232 0.179 0.220
Se 2i 0.228 0.323 0.742
O 2i 0.451 0.393 0.812
O 2i 0.760 0.645 0.861
O 2i 0.978 0.375 0.809
O 2i 0.001 0.126 0.144
O 2i 0.689 0.403 0.501
O 2i 0.666 0.235 0.355
O 2i 0.688 0.126 0.635
O 2i 0.248 0.148 0.835
O 2i 0.523 0.880 0.851
K has 9 or 10 O at 2.73–3.15 Å; Pb has 5 O at 2.25–2.65 Å; Se has 3 O at 1.68–1.72 Å.

The lowest states of the two searches for KPbSeO3F, in the potential:
group  atoms  Å³/atom  meV/atom
P-1       28    16.64       0.0
P21/m     14    16.63       0.0
P-1       14    16.62       0.0
P-1       14    16.65       0.0
P-1       28    16.59       0.8
P1        28    16.68       2.2
P21/c     28    16.76       3.2
Cc        14    16.72       4.4
P1        28    16.67       6.1
P1        28    16.68       6.1
P1        28    16.95       8.3
P-1       28    16.88       8.4

The lowest of them:
P-1; a 4.634, b 5.497, c 18.307, α 89.4, β 89.0, γ 88.7
K 2i 0.517 0.754 0.770
K 2i 0.984 0.247 0.730
Pb 2i 0.010 0.249 0.409
Pb 2i 0.490 0.750 0.091
Se 2i 0.475 0.737 0.429
Se 2i 0.024 0.262 0.071
O 2i 0.406 0.976 0.373
O 2i 0.341 0.722 0.928
O 2i 0.901 0.493 0.878
O 2i 0.400 0.491 0.378
O 2i 0.840 0.720 0.428
O 2i 0.093 0.023 0.127
F 2i 0.027 0.743 0.710
F 2i 0.526 0.742 0.210
K has 9 O/F at 2.54–3.04 Å; Pb has 4 O/F at 2.19–2.72 Å; Se has 3 O at 1.69–1.70 Å.

The lowest states of the two searches for KCaSeO3F, in the potential:
group  atoms  Å³/atom  meV/atom
Pm        14    16.83       0.0
Pm        14    16.83       0.0
P1        28    16.81       0.7
Pm        14    16.77       0.8
P1        14    16.77       0.8
Cm        14    15.39       3.2
Cc        14    17.02       4.5
Cc        14    17.02       4.5
P-1       14    16.30       5.3
P1        28    15.98       7.4
P1        28    16.70       9.7
P-1       14    15.99      11.3

The lowest of them:
Pm; a 4.542, b 7.480, c 7.286, α 90.0, β 107.8, γ 90.0
K 1b 0.808 0.500 0.391
K 1a 0.371 0.000 0.697
Ca 2c 0.096 0.253 0.051
Se 1b 0.443 0.500 0.744
Se 1a 0.669 0.000 0.310
O 1b 0.733 0.500 0.954
O 1a 0.291 0.000 0.300
O 2c 0.667 0.180 0.170
O 2c 0.221 0.675 0.764
F 1a 0.957 0.000 0.877
F 1b 0.245 0.500 0.242
K has 4 or 5 O/F at 2.45–2.84 Å; Ca has 7 O/F at 2.26–2.58 Å; Se has 3 O at 1.68–1.70 Å.

The lowest states of the two searches for K2CaSeO3F2, in the potential:
group  atoms  Å³/atom  meV/atom
P21       18    16.90       0.0
P21       18    16.90       0.0
P-1       18    16.83       0.7
P-1       18    16.83       0.7
Cc        18    16.63       6.9
P21       36    17.67      13.3
Cm        18    17.00      13.7
P1        54    17.72      13.9
P1        18    17.43      19.9
P-1       18    17.16      21.3
P21       18    16.42      22.2
Pc        18    16.44      23.0

The lowest of them:
P21; a 7.313, b 5.789, c 7.386, α 90.0, β 103.4, γ 90.0
K 2a 0.142 0.793 0.419
K 2a 0.656 0.787 0.818
Ca 2a 0.620 0.781 0.331
Se 2a 0.822 0.273 0.088
O 2a 0.682 0.288 0.871
O 2a 0.711 0.446 0.210
O 2a 0.222 0.506 0.842
F 2a 0.520 0.062 0.489
F 2a 0.863 0.772 0.572
K has 7 O/F at 2.55–3.15 Å; Ca has 6 O/F at 2.21–2.36 Å; Se has 3 O at 1.68–1.69 Å.

The lowest states of the two searches for K4CaSe2O6F2, in the potential:
group  atoms  Å³/atom  meV/atom
P-1       15    17.47       0.0
P-1       15    17.47       0.0
P-1       45    17.48       0.3
C2        15    17.47       0.5
P1        15    17.46       0.5
C2/c      60    17.46       0.5
P2/c      30    17.46       0.6
C2/c      30    17.45       0.6
P-1       15    17.83       1.5
P1        30    17.75       9.9
P1        30    17.74      10.8
P1        60    17.61      12.7

The lowest of them:
P-1; a 5.797, b 6.939, c 7.322, α 104.6, β 90.9, γ 112.1
K 2i 0.717 0.408 0.881
K 2i 0.837 0.677 0.477
Ca 1a 0.000 0.000 0.000
Se 2i 0.568 0.135 0.272
O 2i 0.379 0.729 0.498
O 2i 0.149 0.755 0.804
O 2i 0.395 0.243 0.175
F 2i 0.076 0.233 0.829
K has 6 or 7 O/F at 2.48–3.03 Å; Ca has 6 O/F at 2.21–2.38 Å; Se has 3 O at 1.67–1.70 Å.

The lowest states of the two searches for K2Ca2Se3O9, in the potential:
group  atoms  Å³/atom  meV/atom
R3        16    16.64       0.0
R3        16    16.64       0.0
P1        32    16.65       0.1
P1        32    16.45       0.6
P1        32    16.50       2.2
R3        32    16.69       3.0
R3        16    16.75       3.6
R3        16    16.75       3.6
P1        32    16.54       3.9
P1        32    16.41       4.1
P1        32    16.55       4.5
Cm        16    16.09       4.8

The lowest of them:
R3; a 5.777, b 5.777, c 27.627, α 90.0, β 90.0, γ 120.0
K 3a 0.667 0.333 0.288
K 3a 0.000 0.000 0.237
Ca 3a 0.333 0.667 0.032
Ca 3a 0.333 0.667 0.150
Se 3a 0.667 0.333 0.166
Se 3a 0.000 0.000 0.113
Se 3a 0.667 0.333 0.007
O 9b 0.638 0.819 0.314
O 9b 0.958 0.417 0.194
O 9b 0.691 0.859 0.088
K has 6 or 9 O at 2.80–3.00 Å; Ca has 6 O at 2.27–2.47 Å; Se has 3 O at 1.69 Å.

The lowest states of the two searches for K4CaPbSe4O12, in the potential:
group  atoms  Å³/atom  meV/atom
P1        44    16.66       0.0
P1        44    16.70       0.3
P1        44    16.70       0.3
P1        22    16.79       0.5
P1        22    16.72       0.6
P1        22    16.72       0.6
P-1       44    16.75       0.8
Pc        44    16.82       0.9
P-1       44    16.78       1.1
P1        44    16.76       1.4
P1        44    16.78       2.4
P1        44    16.79       2.6

The lowest of them:
P1; a 7.412, b 9.885, c 10.702, α 84.3, β 74.2, γ 76.5
K 0.290 0.574 0.128
K 0.432 0.880 0.176
K 0.587 0.084 0.843
K 0.704 0.424 0.891
K 0.834 0.632 0.576
K 0.996 0.911 0.644
K 0.030 0.104 0.344
K 0.222 0.381 0.414
Ca 0.015 0.994 0.997
Ca 0.513 0.013 0.501
Pb 0.227 0.524 0.750
Pb 0.761 0.469 0.245
Se 0.446 0.788 0.819
Se 0.855 0.710 0.967
Se 0.174 0.281 0.024
Se 0.579 0.187 0.166
Se 0.870 0.809 0.273
Se 0.416 0.685 0.473
Se 0.675 0.313 0.592
Se 0.130 0.207 0.724
O 0.770 0.884 0.980
O 0.449 0.616 0.328
O 0.665 0.641 0.051
O 0.498 0.626 0.761
O 0.543 0.884 0.690
O 0.207 0.838 0.835
O 0.534 0.359 0.194
O 0.814 0.138 0.162
O 0.466 0.119 0.307
O 0.248 0.104 0.025
O 0.374 0.336 0.939
O 0.448 0.383 0.581
O 0.357 0.857 0.440
O 0.872 0.682 0.811
O 0.199 0.651 0.559
O 0.939 0.636 0.309
O 0.077 0.847 0.178
O 0.834 0.883 0.416
O 0.028 0.374 0.692
O 0.184 0.132 0.580
O 0.940 0.145 0.818
O 0.698 0.143 0.568
O 0.813 0.371 0.453
O 0.144 0.323 0.177
K has 6 to 10 O at 2.63–3.35 Å; Ca has 6 O at 2.30–2.41 Å; Pb has 5 or 6 O at 2.33–2.80 Å; Se has 3 O at 1.68–1.71 Å.

The lowest states of the two searches for K5CaPbSe4O12F, in the potential:
group  atoms  Å³/atom  meV/atom
P1        24    18.16       0.0
P1        24    18.33       0.5
P1        48    17.62       3.9
P1        48    18.59       4.0
P1        48    17.61       5.6
P1        24    17.59       5.6
P1        48    18.16      15.8
P1        48    18.68      16.0
P1        48    18.94      16.1
P1        48    18.76      16.2
P1        48    18.08      16.4
P1        48    18.88      16.6

The lowest of them:
P1; a 7.059, b 7.087, c 9.337, α 73.0, β 77.6, γ 84.2
K 0.505 0.010 0.088
K 0.147 0.133 0.395
K 0.848 0.403 0.705
K 0.022 0.698 0.108
K 0.263 0.077 0.804
Ca 0.292 0.583 0.744
Pb 0.588 0.362 0.388
Se 0.852 0.901 0.738
Se 0.531 0.537 0.006
Se 0.686 0.833 0.416
Se 0.931 0.230 0.081
O 0.037 0.411 0.932
O 0.579 0.672 0.578
O 0.376 0.725 0.939
O 0.503 0.382 0.905
O 0.093 0.854 0.672
O 0.888 0.337 0.229
O 0.674 0.716 0.283
O 0.413 0.428 0.187
O 0.862 0.991 0.884
O 0.799 0.104 0.601
O 0.112 0.064 0.121
O 0.522 0.022 0.378
F 0.231 0.397 0.604
K has 5 or 6 O/F at 2.50–3.06 Å; Ca has 6 O/F at 2.23–2.51 Å; Pb has 4 O at 2.33–2.53 Å; Se has 3 O at 1.67–1.72 Å.

The lowest states of the two searches for Pb2SeO3F2, in the potential:
group  atoms  Å³/atom  meV/atom
P-1       32    15.71       0.0
P-1       16    16.30       2.2
P-1       16    16.30       2.2
P-1       32    15.79       8.2
P1        32    16.21       8.5
Cc        16    16.30       8.5
Cc        16    16.29       8.5
Pc        32    16.32       9.7
P1        24    16.17      10.8
P1        32    16.44      11.7
P-1       16    16.15      12.4
Cm         8    15.89      12.4

The lowest of them:
P-1; a 7.538, b 8.388, c 8.527, α 90.1, β 105.6, γ 104.0
Pb 2i 0.829 0.564 0.608
Pb 2i 0.213 0.914 0.413
Pb 2i 0.779 0.584 0.041
Pb 2i 0.202 0.940 0.931
Se 2i 0.467 0.256 0.709
Se 2i 0.538 0.254 0.239
O 2i 0.524 0.936 0.349
O 2i 0.358 0.701 0.558
O 2i 0.304 0.191 0.223
O 2i 0.704 0.346 0.784
O 2i 0.453 0.553 0.827
O 2i 0.604 0.785 0.120
F 2i 0.064 0.897 0.652
F 2i 0.968 0.608 0.364
F 2i 0.050 0.640 0.864
F 2i 0.993 0.883 0.109
Pb has 5 or 7 O/F at 2.30–2.89 Å; Se has 3 O at 1.68–1.71 Å.
